# A search for the voltage window for F1-1: SrEuCdSe3O9

Its self-consistent runs, the preliminary ones and those for corrections included. Energies and band edges depend on the program, functional, cutoff and k-points
| Program | Functional | Cutoff (eV) | Cell | Å³/atom | k-points | Energy (eV) | Pressure (GPa) | Largest force (eV/Å) |
| --- | --- | --- | --- | --- | --- | --- | --- | --- |
| VASP | r2scan+rvv10 (spin) | 500 | Cd4Se4O12 | 13.596 | 10 | −228.21478 |  | 0.0965 |
| VASP | r2scan+rvv10 | 600 | Cd4Se4O12 | 13.405 | 8 | −228.22321 | 0.041 | 0.0242 |
| VASP | r2scan+rvv10 | 600 | Cd4Se4O12 | 13.405 | 20 | −228.22293 | 0.012 | 0.0241 |
| VASP | r2scan+rvv10 (spin) | 500 | Eu4Se4O12 | 14.646 | 8 | −322.65259 |  | 0.0907 |
| VASP | r2scan+rvv10 (spin) | 600 | Eu4Se4O12 | 14.347 | 12 | −322.75766 | −0.132 | 0.0106 |
| VASP | r2scan+rvv10 (spin) | 500 | Eu4Se4O12 | 14.347 | 18 | −322.68906 |  | 0.0256 |
| VASP | r2scan+rvv10 (spin) | 500 | Eu4Se4O12 | 14.347 | 18 | −322.69983 |  | 0.0247 |
| VASP | r2scan+rvv10 (spin) | 500 | Eu4Se4O12 | 14.347 | 18 | −322.69348 |  | 0.0276 |
| VASP | r2scan+rvv10 (spin) | 600 | Eu4Se4O12 | 14.347 | 42 | −322.75725 | −0.208 | 0.0087 |
| VASP | r2scan+rvv10 (spin) | 500 | Sr2Se2O6 | 15.346 | 14 | −123.10687 |  | 0.1273 |
| VASP | r2scan+rvv10 | 600 | Sr2Se2O6 | 15.009 | 11 | −123.12702 | −0.010 | 0.0089 |
| VASP | r2scan+rvv10 | 600 | Sr2Se2O6 | 15.009 | 48 | −123.12686 | −0.022 | 0.0089 |
| VASP | r2scan+rvv10 (spin) | 500 | Eu2Se2O6 | 14.699 | 14 | −161.32620 |  | 0.0882 |
| VASP | r2scan+rvv10 (spin) | 600 | Eu2Se2O6 | 14.272 | 22 | −161.38241 | 0.051 | 0.0328 |
| VASP | r2scan+rvv10 (spin) | 500 | Eu2Se2O6 | 14.272 | 32 | −161.34194 |  | 0.0313 |
| VASP | r2scan+rvv10 (spin) | 500 | Eu2Se2O6 | 14.272 | 32 | −161.35100 |  | 0.0396 |
| VASP | r2scan+rvv10 (spin) | 500 | Eu4Se4O12 | 14.272 | 20 | −322.69907 |  | 0.0684 |
| VASP | r2scan+rvv10 (spin) | 500 | Eu2Se2O6 | 14.272 | 35 | −161.34953 |  | 0.0193 |
| VASP | r2scan+rvv10 (spin) | 600 | Eu2Se2O6 | 14.272 | 105 | −161.38124 | 0.099 | 0.0125 |
| VASP | r2scan+rvv10 (spin) | 500 | Sr4Cd4Se8O24 | 16.444 | 5 | −473.91631 |  | 0.1078 |
| VASP | r2scan+rvv10 | 600 | Sr4Cd4Se8O24 | 16.000 | 4 | −473.97314 | 0.005 | 0.0200 |
| VASP | r2scan+rvv10 | 600 | Sr4Cd4Se8O24 | 16.000 | 17 | −473.97246 | −0.019 | 0.0185 |
| VASP | r2scan+rvv10 (spin) | 500 | Cd2Se2 | 28.817 | 10 | −70.71082 |  | 0.0145 |
| VASP | r2scan+rvv10 | 600 | Cd2Se2 | 28.473 | 8 | −70.68607 | 0.001 | 0.0010 |
| VASP | r2scan+rvv10 | 600 | Cd2Se2 | 28.473 | 24 | −70.72804 | −0.090 | 0.0140 |
| VASP | r2scan+rvv10 (spin) | 500 | Eu6Se1O12 | 13.975 | 6 | −369.77157 |  | 0.0877 |
| VASP | r2scan+rvv10 (spin) | 600 | Eu6Se1O12 | 13.839 | 6 | −369.82107 | 0.112 | 0.0254 |
| VASP | r2scan+rvv10 (spin) | 600 | Eu6Se1O12 | 13.839 | 26 | −369.82122 | −0.046 | 0.0246 |
| VASP | r2scan+rvv10 (spin) | 500 | Eu6Se1O12 | 13.839 | 12 | −369.65823 |  | 0.0569 |
| VASP | r2scan+rvv10 (spin) | 500 | Eu6Se1O12 | 13.839 | 12 | −369.78878 |  | 0.0272 |
| VASP | r2scan+rvv10 (spin) | 500 | Eu12Se2O24 | 13.839 | 6 | −739.29437 |  | 0.0862 |
| VASP | r2scan+rvv10 (spin) | 500 | Eu12Se2O24 | 13.839 | 6 | −739.44723 |  | 0.0320 |
| VASP | r2scan+rvv10 (spin) | 600 | Eu6Se1O12 | 13.839 | 19 | −369.82099 | 0.124 | 0.0239 |
| VASP | r2scan+rvv10 (spin) | 500 | Li8Se4O12 | 13.135 | 8 | −199.61463 |  | 0.1612 |
| VASP | r2scan+rvv10 | 600 | Li8Se4O12 | 12.034 | 6 | −199.80650 | 0.090 | 0.0162 |
| VASP | r2scan+rvv10 | 600 | Li8Se4O12 | 12.035 | 6 | −199.80841 | −0.008 | 0.0276 |
| VASP | r2scan+rvv10 | 600 | Li8Se4O12 | 12.035 | 27 | −199.80847 | −0.037 | 0.0275 |
| VASP | r2scan+rvv10 (spin) | 500 | Sr4Se4O12 | 15.347 | 8 | −246.23506 |  | 0.1418 |
| VASP | r2scan+rvv10 | 600 | Sr4Se4O12 | 15.021 | 6 | −246.24660 | −0.024 | 0.0101 |
| VASP | r2scan+rvv10 | 600 | Sr4Se4O12 | 15.021 | 22 | −246.25183 | −0.006 | 0.0173 |
